# Phonons of BaGeO3 in DFT: Ba12Zr2Ti2Si3Ge3Pb2O36

Calculated with VASP (r²SCAN+rVV10) and phonopy.

## The displacements

| Run | Atom | Displacement (Å) | Energy above the undisplaced cell (meV) | Restoring force over displacement (eV/Å²) | Electronic steps |
| --- | --- | --- | --- | --- | --- |
| 1 | O 1 | 0.0074 0.0000 −0.0186 | 11.82 | 28.878 | 15 |
| 2 | O 1 | −0.0200 0.0000 0.0000 | 7.54 | 8.737 | 12 |
| 3 | O 1 | 0.0100 0.0173 −0.0000 | 7.54 | 8.930 | 15 |
| 4 | O 4 | 0.0074 0.0000 −0.0186 | 10.41 | 21.967 | 12 |
| 5 | O 4 | −0.0200 0.0000 0.0000 | 6.60 | 4.133 | 12 |
| 6 | O 4 | 0.0100 0.0173 −0.0000 | 7.71 | 9.512 | 13 |
| 7 | O 7 | 0.0074 0.0000 −0.0186 | 9.10 | 15.664 | 12 |
| 8 | O 7 | −0.0200 0.0000 0.0000 | 7.66 | 9.566 | 14 |
| 9 | O 7 | 0.0100 0.0173 −0.0000 | 6.62 | 4.083 | 15 |
| 10 | O 10 | 0.0074 0.0000 −0.0186 | 7.21 | 6.881 | 14 |
| 11 | O 10 | −0.0200 0.0000 0.0000 | 8.85 | 16.328 | 13 |
| 12 | O 10 | 0.0100 0.0173 −0.0000 | 12.53 | 33.661 | 12 |
| 13 | O 13 | 0.0100 0.0173 −0.0000 | 8.90 | 14.887 | 13 |
| 14 | O 13 | 0.0074 0.0000 −0.0186 | 7.69 | 9.493 | 12 |
| 15 | Ge 55 | 0.0074 0.0000 −0.0186 | 15.68 | 50.180 | 12 |
| 16 | Ge 55 | −0.0200 0.0000 0.0000 | 11.71 | 30.435 | 12 |
| 17 | Ge 55 | 0.0100 0.0173 −0.0000 | 11.41 | 27.791 | 12 |
| 18 | Ge 58 | 0.0100 0.0173 −0.0000 | 12.20 | 30.565 | 13 |
| 19 | Ge 58 | 0.0074 0.0000 −0.0186 | 15.79 | 49.873 | 16 |
| 20 | Ba 73 | 0.0074 0.0000 −0.0186 | 7.05 | 6.282 | 15 |
| 21 | Ba 73 | −0.0200 0.0000 0.0000 | 7.13 | 6.719 | 14 |
| 22 | Ba 73 | 0.0100 0.0173 −0.0000 | 7.10 | 6.526 | 14 |
| 23 | Ba 76 | 0.0074 0.0000 −0.0186 | 7.15 | 6.872 | 12 |
| 24 | Ba 76 | −0.0200 0.0000 0.0000 | 6.89 | 5.863 | 12 |
| 25 | Ba 76 | 0.0100 0.0173 −0.0000 | 6.86 | 5.928 | 12 |
| 26 | O 1 | −0.0074 0.0000 0.0186 | 11.91 | 32.095 | 12 |
| 27 | O 1 | 0.0200 −0.0000 −0.0000 | 7.52 | 8.822 | 17 |
| 28 | O 1 | −0.0100 −0.0173 0.0000 | 7.57 | 8.798 | 12 |
| 29 | O 4 | −0.0074 0.0000 0.0186 | 10.27 | 23.713 | 12 |
| 30 | O 4 | 0.0200 −0.0000 −0.0000 | 6.59 | 4.141 | 15 |
| 31 | O 4 | −0.0100 −0.0173 0.0000 | 7.66 | 9.545 | 16 |
| 32 | O 7 | −0.0074 0.0000 0.0186 | 8.88 | 16.505 | 12 |
| 33 | O 7 | 0.0200 −0.0000 −0.0000 | 7.71 | 9.524 | 16 |
| 34 | O 7 | −0.0100 −0.0173 0.0000 | 6.56 | 4.025 | 12 |
| 35 | O 10 | −0.0074 0.0000 0.0186 | 7.01 | 6.838 | 12 |
| 36 | O 10 | 0.0200 −0.0000 −0.0000 | 8.99 | 15.087 | 14 |
| 37 | O 10 | −0.0100 −0.0173 0.0000 | 12.50 | 33.805 | 12 |
| 38 | O 13 | −0.0100 −0.0173 0.0000 | 8.79 | 15.896 | 14 |
| 39 | Ge 55 | −0.0074 0.0000 0.0186 | 15.26 | 47.301 | 12 |
| 40 | Ge 55 | 0.0200 −0.0000 −0.0000 | 11.42 | 27.555 | 12 |
| 41 | Ge 55 | −0.0100 −0.0173 0.0000 | 11.70 | 30.297 | 12 |
| 42 | Ge 58 | −0.0100 −0.0173 0.0000 | 11.28 | 29.056 | 13 |
| 43 | Ba 76 | −0.0074 0.0000 0.0186 | 7.14 | 6.815 | 14 |
| 44 | Ba 76 | 0.0200 −0.0000 −0.0000 | 7.00 | 5.785 | 13 |
| 45 | Ba 76 | −0.0100 −0.0173 0.0000 | 7.04 | 5.877 | 16 |
| 46 | O 13 | −0.0074 0.0000 0.0186 | 7.67 | 9.492 | 13 |
| 47 | Ge 58 | −0.0074 0.0000 0.0186 | 15.80 | 49.871 | 15 |
| 48 | Ba 73 | −0.0074 0.0000 0.0186 | 7.04 | 6.290 | 15 |
| 49 | Ba 73 | 0.0200 −0.0000 −0.0000 | 7.13 | 6.713 | 14 |
| 50 | Ba 73 | −0.0100 −0.0173 0.0000 | 7.10 | 6.530 | 13 |

## The run that the report quotes

```
DAV:   6    -0.127298802798E+04    0.33595E-02   -0.20879E-02  1728   0.720E-01    0.532E-01
DAV:   7    -0.127298830618E+04   -0.27820E-03   -0.50495E-03  1504   0.238E-01    0.384E-01
DAV:   8    -0.127298868021E+04   -0.37402E-03   -0.66926E-04  1584   0.354E-01    0.190E-01
DAV:   9    -0.127298888298E+04   -0.20277E-03   -0.42585E-04  1568   0.158E-01    0.955E-02
DAV:  10    -0.127298880294E+04    0.80037E-04   -0.30798E-04  1632   0.104E-01    0.946E-02
DAV:  11    -0.127298880649E+04   -0.35490E-05   -0.10050E-04  1408   0.341E-02    0.841E-02
DAV:  12    -0.127298880627E+04    0.21774E-06   -0.27891E-06   680   0.187E-02
   1 F= -.12729888E+04 E0= -.12729888E+04  d E =-.288140E-23
```

```
  FREE ENERGIE OF THE ION-ELECTRON SYSTEM (eV)
  ---------------------------------------------------
  free  energy   TOTEN  =     -1272.98880627 eV

  energy  without entropy=    -1272.98880627  energy(sigma->0) =    -1272.98880627
 POSITION                                       TOTAL-FORCE (eV/Angst)
 -----------------------------------------------------------------------------------
     -3.21823      0.69269     -4.31115         0.195363      0.105462     -0.485514
     -3.21823      8.29871     -4.31115        -0.000568      0.000489      0.009907
      3.35186      4.49570     -4.31160        -0.000062      0.001449      0.010089
      1.05389      8.12216     -4.26230         0.000947     -0.003122      0.005213
     -5.51620      4.31915     -4.26185         0.001761     -0.003874      0.006362
      1.05389      0.51614     -4.26230        -0.005925     -0.000763      0.009099
     -7.81971      0.70052     -4.22249        -0.009797     -0.001733     -0.001440
      5.32047      8.30654     -4.22339        -0.004794      0.003694      0.006336
     -1.24962      4.50353     -4.22294        -0.002990     -0.005777      0.007123
      2.53291      9.93645     -2.72800         0.016829      0.020015     -0.041405
     -4.03718      6.13344     -2.72755        -0.003034      0.004793     -0.002111
    -10.60727      2.33043     -2.72710        -0.005735      0.004018     -0.001329
     -5.49697      1.05231     -2.71292         0.091939     -0.042050     -0.042921
     -5.49697      8.65833     -2.71292        -0.001609     -0.005046     -0.001688
      1.07312      4.85532     -2.71337        -0.001622     -0.005858     -0.001279
     -0.38667      9.93645     -2.69874         0.003028     -0.004615     -0.001911
     -6.95675      6.13344     -2.69829         0.004017      0.007223     -0.002042
     -0.38667      2.33043     -2.69874         0.002538      0.003065     -0.006781
     -3.17423      0.70052     -1.20335        -0.096604     -0.068110     -0.344033
     -3.17423      8.30654     -1.20335        -0.000112     -0.001584     -0.010870
     -9.74432      4.50353     -1.20289         0.000053     -0.001334     -0.011036
      1.09236      8.12216     -1.16444         0.001157     -0.001522     -0.015518
     -5.47773      4.31915     -1.16399        -0.001177      0.005124     -0.013868
    -12.04782      0.51614     -1.16353         0.001301     -0.000652     -0.015328
     -7.77570      0.69269     -1.11468        -0.007614      0.000397     -0.008482
     -7.77570      8.29871     -1.11468         0.002507     -0.001303     -0.014823
     -1.20561      4.49570     -1.11514         0.001191      0.002321     -0.014322
      5.49810     10.71634     -9.73834        -0.005311     -0.002136      0.023271
     -1.07199      6.91333     -9.73789         0.000384     -0.000931      0.011300
      5.49810      3.11032     -9.73834         0.002496      0.000594      0.013580
     -3.36996      3.28687     -9.68859        -0.003064      0.001299      0.018063
      9.77022     10.89289     -9.68949         0.003259     -0.002020      0.016840
      3.20013      7.08988     -9.68904         0.000164      0.000495      0.013477
      0.89662     10.70851     -9.64968        -0.000550      0.001364      0.013964
      7.46671      6.90550     -9.65013        -0.000869     -0.001837      0.012544
      0.89662      3.10249     -9.64968         0.001176      0.005196      0.017200
     -1.89094      1.47258     -8.15429        -0.007084     -0.005203      0.008342
     -1.89094      9.07860     -8.15429        -0.003805     -0.006747      0.000620
      4.67915      5.27559     -8.15474        -0.005735     -0.004703      0.001304
      3.21936     10.35672     -8.14011        -0.001840      0.004891      0.005964
     -3.35072      6.55371     -8.13966         0.000302      0.004198      0.001285
      3.21936      2.75070     -8.14011         0.001162      0.006557      0.003827
     -4.81051      1.47258     -8.12503         0.003729     -0.005192      0.004588
      8.32966      9.07860     -8.12593         0.003301     -0.006369      0.003711
      1.75958      5.27559     -8.12548         0.004844     -0.002297      0.002821
      5.54210     10.70851     -6.63054        -0.003514      0.003841     -0.000070
     -1.02798      6.90550     -6.63009         0.001366      0.000182     -0.008931
     -7.59807      3.10249     -6.62963         0.005447     -0.000664     -0.006386
     -3.33149      3.28687     -6.59073         0.000970     -0.003948     -0.003351
     -3.33149     10.89289     -6.59073        -0.000630      0.000679     -0.009701
      3.23860      7.08988     -6.59118         0.000232      0.007011     -0.007037
      0.94063     10.71634     -6.54188         0.005385      0.001191     -0.002904
     -5.62946      6.91333     -6.54142        -0.000776     -0.001554     -0.008907
      0.94063      3.11032     -6.54188        -0.006229     -0.003959     -0.005100
     -3.83264      0.32556     -2.76621        -0.226329     -0.005606      0.990424
     -3.83999      7.93158     -2.74761         0.000007      0.001329      0.000845
      2.73009      4.12857     -2.74806        -0.000593      0.000132      0.000494
      1.07312      8.87250     -2.71337        -0.002165     -0.010127      0.004708
     -5.49697      5.06949     -2.71292        -0.000620     -0.026563      0.007387
      1.07312      1.26648     -2.71337         0.004022     -0.024499      0.007598
     -7.15394      0.32556     -2.67823         0.039379      0.010480      0.003683
     -7.15394      7.93158     -2.67823         0.003247     -0.001119      0.008097
     -0.58385      4.12857     -2.67868         0.002816      0.002802      0.008325
      4.87634     11.08347     -8.17480         0.002144     -0.003294     -0.016481
     -1.69375      7.28046     -8.17435        -0.003078      0.000942     -0.001574
      4.87634      3.47745     -8.17480        -0.004373     -0.001840     -0.004906
     -3.35072      2.53653     -8.13966         0.001360      0.024316     -0.012408
     -3.35072     10.14255     -8.13966        -0.001067      0.025990     -0.004991
      3.21936      6.33954     -8.14011        -0.000033      0.020575     -0.004474
      1.56239     11.08347     -8.10542         0.002768     -0.002272     -0.008862
     -5.00770      7.28046     -8.10497         0.001069      0.001000     -0.002497
      1.56239      3.47745     -8.10542         0.001321     -0.002884     -0.007985
     -1.13880      9.50753     -5.42651        -0.003072      0.000193      0.003231
      5.43129      5.70451     -5.42697         0.000342     -0.001109      0.000117
     -1.13880      1.90150     -5.42651         0.029684      0.017314     -0.017822
     -5.56275      1.96419     -5.41749        -0.033874      0.022569     -0.008342
      7.57742      9.57021     -5.41840         0.001607      0.004431     -0.002195
      1.00733      5.76720     -5.41795        -0.003202      0.007778     -0.000645
     -5.43118      1.96419     -0.00834         0.023259     -0.014851     -0.030014
     -5.43118      9.57021     -0.00834         0.000707      0.007515      0.000750
      1.13891      5.76720     -0.00879         0.003616      0.007888      0.000804
      3.28504      9.50753     -0.00023        -0.005137      0.025093     -0.017273
     -3.28504      5.70451      0.00023        -0.000831     -0.002724     -0.000332
     -9.85513      1.90150      0.00068         0.001904     -0.000703     -0.002286
      3.15358      9.44484    -10.84469         0.000253     -0.004217     -0.004701
     -3.41651      5.64183    -10.84423        -0.002786     -0.007401     -0.001050
      3.15358      1.83882    -10.84469        -0.019998     -0.016152     -0.007716
      3.28515      9.44484     -5.43553         0.003490     -0.044549     -0.019477
     -3.28494      5.64183     -5.43508         0.002421     -0.002459      0.000523
     -9.85502      1.83882     -5.43463         0.005945     -0.008616      0.001309
 -----------------------------------------------------------------------------------
    total drift:                                0.005859      0.011386     -0.003734
```

## Frequencies at the wave vectors that the supercell holds, in THz

(−0.333, 0.333, 0.000): 1.52 1.62 1.66 1.87 2.08 2.15 2.22 2.42 2.46 2.48 2.60 2.73 2.83 2.99 3.15 3.21 3.21 3.30 3.31 3.54 3.56 3.77 3.86 3.99 4.08 4.21 4.28 4.36 4.43 4.52 5.00 5.02 5.14 5.24 5.27 5.49 5.50 5.57 5.60 5.79 6.93 7.13 7.29 7.81 8.09 8.12 8.22 8.34 8.40 8.41 8.44 8.49 8.59 8.65 9.21 9.29 9.47 9.54 10.13 10.23 10.29 10.94 11.06 11.14 11.71 12.45 13.84 13.91 14.43 14.61 14.91 14.92 21.88 21.89 22.33 22.44 22.45 22.62 23.93 24.11 24.29 24.58 24.61 24.73 24.95 25.05 25.11 25.11 25.16 25.19
